# The study of a defect in HSE06 for S1: PoPtO3

Its other runs
| Program | Run | Functional | Cutoff or basis | Atoms | k-mesh | Charge | Energy (eV) | Levels round the gap (eV) |
| --- | --- | --- | --- | --- | --- | --- | --- | --- |
| VASP | supercell | pbesol | 300 eV | 80 | one point |  | −480.02140 | 6.235 6.250 7.863 7.993 |
| VASP | supercell | pbesol | 300 eV | 79 | one point | -2 | −459.13592 | 6.037 6.070 7.654 7.717 |
| VASP | supercell | pbesol | 300 eV | 79 | one point |  | −471.15968 | 5.950 5.974 5.984 7.645 |
| VASP | supercell | pbesol | 300 eV | 79 | one point |  | −471.15824 | 5.956 5.973 5.981 7.644 |
| VASP | supercell | pbesol | 300 eV | 79 | one point |  | −469.75710 | 5.997 6.063 6.981 7.632 |
| VASP | supercell | pbesol | 300 eV | 79 | one point | -1 | −465.21446 | 5.971 5.986 7.649 7.732; 5.990 6.013 6.097 7.659 |
| VASP | supercell | pbesol | 300 eV | 79 | one point | -1 | −465.21435 | 5.972 5.987 7.647 7.731; 5.990 6.013 6.102 7.657 |
| VASP | supercell | pbesol | 300 eV | 79 | one point | -1 | −465.21266 | 5.970 5.986 7.651 7.731; 5.991 6.013 6.087 7.660 |
| VASP | supercell | r2scan+rvv10 | 420 eV | 80 | one point |  | −2110.67772 | 5.747 5.874 7.840 7.954 |
| VASP | supercell | r2scan+rvv10 | 420 eV | 79 | one point | -2 | −2045.99929 | 5.597 5.628 7.631 7.675 |
| VASP | supercell | r2scan+rvv10 | 420 eV | 79 | one point |  | −2055.74834 | 5.578 5.603 6.824 7.593 |
| VASP | supercell | r2scan+rvv10 | 420 eV | 79 | one point | -1 | −2051.66650 | 5.506 5.590 7.609 7.688; 5.559 5.603 5.743 7.628 |
| VASP | supercell distorted for a carrier | pbesol | 300 eV | 79 | one point | -2 | −458.86230 | 6.052 6.560 7.663 7.736 |
| VASP | supercell distorted for a carrier | pbesol | 300 eV | 79 | one point | -2 | −458.86547 | 6.053 6.560 7.664 7.738 |
| VASP | supercell distorted for a carrier | pbesol | 300 eV | 79 | one point | -2 | −458.87235 | 6.050 6.547 7.663 7.737 |
| VASP | supercell distorted for a carrier | r2scan+rvv10 | 420 eV | 79 | one point | -2 | −2045.66821 | 5.650 6.186 7.642 7.693 |
| VASP | supercell | pbesol | 300 eV | 79 | one point | -2 | −459.13733 | 6.041 6.076 7.657 7.715 |
| VASP | supercell | hse06 | 420 eV | 79 | one point | -1 | −552.41588 | 4.807 5.053 7.917 7.973; 4.934 5.070 5.558 7.939 |
| VASP | supercell | hse06 | 420 eV | 80 | one point |  | −567.33554 | 5.001 5.344 8.156 8.247 |
| VASP | supercell | hse06 | 420 eV | 79 | one point | -2 | −547.12975 | 4.854 5.089 7.949 7.954 |
| VASP | supercell | hse06 | 420 eV | 79 | one point | -1 | −552.55618 | 4.825 5.074 7.930 7.993; 4.835 5.082 5.908 7.955 |
